# Thermodynamic integration for S52: Sc2Ti3Si3H30

Its self-consistent runs, the preliminary ones and those for corrections included. Energies and band edges depend on the cutoff and k-points, and different programs and functionals share no zero
| Program | Functional | Cutoff (eV) | Cell | Å³/atom | k-points | Energy (eV) | Pressure (GPa) | Largest force (eV/Å) |
| --- | --- | --- | --- | --- | --- | --- | --- | --- |
| VASP | r2scan+rvv10 | 600 | Sc2Ti3Si3H30 | 11.776 | 58 | −207.03747 | −0.145 | 0.0742 |
| VASP | r2scan+rvv10 | 600 | Sc4Ti6Si6H60 | 12.078 | 16 | −412.04634 | −0.047 | 1.4685 |
| VASP | r2scan+rvv10 | 600 | Sc4Ti6Si6H60 | 18.392 | 13 | −411.67736 | −0.687 | 1.6514 |
| VASP | r2scan+rvv10 | 600 | Sc4Ti6Si6H60 | 12.151 | 16 | −410.38064 | 0.386 | 2.5111 |
| VASP | r2scan+rvv10 | 600 | Sc4Ti6Si6H60 | 13.602 | 13 | −413.10287 | 0.255 | 1.1055 |
| VASP | r2scan+rvv10 | 600 | Sc4Ti6Si6H60 | 12.860 | 16 | −410.44335 | −1.666 | 2.3256 |
| VASP | r2scan+rvv10 | 600 | Sc4Ti6Si6H60 | 12.279 | 13 | −411.76571 | −0.353 | 1.6168 |
| VASP | r2scan+rvv10 | 600 | Sc4Ti6Si6H60 | 18.814 | 16 | −412.18585 | −0.807 | 1.4683 |
| VASP | r2scan+rvv10 | 600 | Sc4Ti6Si6H60 | 17.121 | 13 | −412.48969 | 0.277 | 2.1048 |
| VASP | r2scan+rvv10 | 600 | Sc4Ti6Si6H60 | 13.162 | 16 | −410.81344 | −1.438 | 2.5842 |
| VASP | r2scan+rvv10 | 600 | Sc4Ti6Si6H60 | 15.414 | 13 | −412.72728 | −0.545 | 2.0375 |
| VASP | r2scan+rvv10 | 600 | Sc4Ti6Si6H60 | 13.583 | 16 | −413.11209 | 0.248 | 1.4051 |
| VASP | r2scan+rvv10 | 600 | Sc4Ti6Si6H60 | 13.811 | 13 | −413.00826 | −0.058 | 1.4183 |
| VASP | r2scan+rvv10 | 600 | Sc4Ti6Si6H60 | 12.334 | 16 | −410.13490 | −1.280 | 2.8243 |
